# Thermodynamic integration for F1-3: K4TlSb6AuO18

Its self-consistent runs, the preliminary ones and those for corrections included. Energies and band edges depend on the cutoff and k-points, and different programs and functionals share no zero
| Program | Functional | Cutoff (eV) | Cell | Å³/atom | k-points | Energy (eV) | Pressure (GPa) | Largest force (eV/Å) |
| --- | --- | --- | --- | --- | --- | --- | --- | --- |
| VASP | r2scan+rvv10 | 600 | K8Tl2Au2Sb12O36 | 15.495 | 7 | −878.07561 | −0.004 | 0.0282 |
| VASP | r2scan+rvv10 | 600 | K8Tl2Au2Sb12O36 | 18.032 | 3 | −844.75082 | −1.146 | 6.9581 |
| VASP | r2scan+rvv10 | 600 | K16Tl4Au4Sb24O72 | 17.243 | 3 | −1712.29885 | −1.842 | 7.3229 |
| VASP | r2scan+rvv10 | 600 | K16Tl4Au4Sb24O72 | 21.985 | 2 | −1673.49013 | −3.071 | 5.5439 |
| VASP | r2scan+rvv10 | 600 | K16Tl4Au4Sb24O72 | 15.691 | 3 | −1750.05666 | −0.248 | 2.9598 |
| VASP | r2scan+rvv10 | 600 | K8Tl2Au2Sb12O36 | 23.486 | 3 | −833.00085 | −0.498 | 6.7968 |
| VASP | r2scan+rvv10 | 600 | K16Tl4Au4Sb24O72 | 20.489 | 3 | −1673.42049 | −2.412 | 6.0534 |
| VASP | r2scan+rvv10 | 600 | K16Tl4Au4Sb24O72 | 16.962 | 2 | −1723.65988 | −2.806 | 7.8694 |
| VASP | r2scan+rvv10 | 600 | K16Tl4Au4Sb24O72 | 16.034 | 3 | −1736.67332 | −0.353 | 6.3125 |
| VASP | r2scan+rvv10 | 600 | K8Tl2Au2Sb12O36 | 27.803 | 3 | −819.59378 | −1.097 | 7.9742 |
| VASP | r2scan+rvv10 | 600 | K16Tl4Au4Sb24O72 | 16.301 | 3 | −1739.37963 | −1.581 | 4.7520 |
| VASP | r2scan+rvv10 | 600 | K16Tl4Au4Sb24O72 | 15.929 | 2 | −1746.08237 | −1.683 | 3.4449 |
| VASP | r2scan+rvv10 | 600 | K16Tl4Au4Sb24O72 | 15.775 | 3 | −1739.78641 | −0.732 | 5.2201 |
| VASP | r2scan+rvv10 | 600 | K8Tl2Au2Sb12O36 | 16.697 | 3 | −863.79657 | −1.910 | 5.6048 |
